# A shear to the peak of the stress for S2: HfMo3F22

Its self-consistent runs, the preliminary ones and those for corrections included. Energies and band edges depend on the cutoff and k-points, and different programs and functionals share no zero. A gap that is reported also takes in k-points off these meshes
| Program | Functional | Cutoff (eV) | Cell | Å³/atom | k-points | Energy (eV) | Band edges on its mesh (eV) | Pressure (GPa) | Largest force (eV/Å) |
| --- | --- | --- | --- | --- | --- | --- | --- | --- | --- |
| Our DFT code | r2scan+rvv10 | 500 | Hf2Mo6F44 | 13.597 | 10 | −96894.46709 | 0.4279 4.5937 | −0.000 | 0.0020 |
| Our DFT code | r2scan+rvv10 | 500 | Hf2Mo6F44 | 13.597 | 31 | −96894.46713 | 0.4293 4.5937 | 0.000 | 0.0019 |
| Our DFT code | r2scan+rvv10 | 500 | Hf2Mo6F44 | 13.597 | 14 | −96894.46517 | 0.4289 4.5937 | 0.004 | 0.0019 |
| Our DFT code | r2scan+rvv10 | 500 | Hf2Mo6F44 | 13.733 | 14 | −96894.45919 | 0.3058 4.4912 | −0.140 | 0.0022 |
| Our DFT code | r2scan+rvv10 | 500 | Hf2Mo6F44 | 13.733 | 14 | −96894.45959 | 0.3154 4.4874 | −0.141 | 0.0011 |
| Our DFT code | r2scan+rvv10 | 500 | Hf2Mo6F44 | 13.733 | 14 | −96894.45855 | 0.3145 4.4793 | −0.138 | 0.0018 |
| Our DFT code | r2scan+rvv10 | 500 | Hf2Mo6F44 | 13.597 | 14 | −96894.46294 | 0.4293 4.5939 | 0.007 | 0.0013 |
| Our DFT code | r2scan+rvv10 | 500 | Hf2Mo6F44 | 13.597 | 14 | −96894.46347 | 0.4315 4.5934 | −0.000 | 0.0020 |
| Our DFT code | r2scan+rvv10 | 500 | Hf2Mo6F44 | 13.600 | 14 | −96894.46519 | 0.4271 4.5912 | 0.003 | 0.0022 |
| Our DFT code | r2scan+rvv10 | 500 | Hf2Mo6F44 | 13.608 | 14 | −96894.43653 | 0.4194 4.5854 | 0.027 | 0.0022 |
| Our DFT code | r2scan+rvv10 | 500 | Hf2Mo6F44 | 13.640 | 14 | −96894.43728 | 0.3948 4.5577 | −0.012 | 0.0020 |
| Our DFT code | r2scan+rvv10 | 500 | Hf2Mo6F44 | 13.629 | 14 | −96894.43734 | 0.4034 4.5669 | −0.003 | 0.0020 |
| Our DFT code | r2scan+rvv10 | 500 | Hf2Mo6F44 | 13.668 | 14 | −96894.36740 | 0.3685 4.5399 | 0.043 | 0.0006 |
| Our DFT code | r2scan+rvv10 | 500 | Hf2Mo6F44 | 13.680 | 14 | −96894.37037 | 0.3610 4.5285 | 0.021 | 0.0015 |
| Our DFT code | r2scan+rvv10 | 500 | Hf2Mo6F44 | 13.704 | 14 | −96894.37036 | 0.3413 4.5084 | −0.007 | 0.0012 |
| Our DFT code | r2scan+rvv10 | 500 | Hf2Mo6F44 | 13.697 | 14 | −96894.37043 | 0.3470 4.5149 | −0.002 | 0.0018 |
| Our DFT code | r2scan+rvv10 | 500 | Hf2Mo6F44 | 13.675 | 14 | −96894.37021 | 0.3653 4.5317 | 0.025 | 0.0018 |
| Our DFT code | r2scan+rvv10 | 500 | Hf2Mo6F44 | 13.695 | 14 | −96894.37043 | 0.3487 4.5166 | 0.003 | 0.0009 |
| Our DFT code | r2scan+rvv10 | 500 | Hf2Mo6F44 | 13.698 | 14 | −96894.37043 | 0.3462 4.5137 | 0.003 | 0.0016 |
| Our DFT code | r2scan+rvv10 | 500 | Hf2Mo6F44 | 13.766 | 14 | −96894.31235 | 0.2878 4.4570 | −0.011 | 0.0008 |
| Our DFT code | r2scan+rvv10 | 500 | Hf2Mo6F44 | 13.671 | 14 | −96894.31607 | 0.3627 4.5345 | 0.077 | 0.0023 |
| Our DFT code | r2scan+rvv10 | 500 | Hf2Mo6F44 | 13.727 | 14 | −96894.31692 | 0.3187 4.4901 | 0.016 | 0.0019 |
| Our DFT code | r2scan+rvv10 | 500 | Hf2Mo6F44 | 13.737 | 14 | −96894.31710 | 0.3101 4.4813 | 0.004 | 0.0010 |
| Our DFT code | r2scan+rvv10 | 500 | Hf2Mo6F44 | 13.740 | 14 | −96894.31715 | 0.3070 4.4777 | −0.001 | 0.0018 |
| Our DFT code | r2scan+rvv10 | 500 | Hf2Mo6F44 | 13.663 | 14 | −96894.40549 | 0.3754 4.5398 | −0.001 | 0.0012 |
| Our DFT code | r2scan+rvv10 | 500 | Hf2Mo6F44 | 13.670 | 14 | −96894.40553 | 0.3696 4.5347 | −0.007 | 0.0016 |
| Our DFT code | r2scan+rvv10 | 500 | Hf2Mo6F44 | 13.663 | 14 | −96894.40553 | 0.3759 4.5401 | 0.001 | 0.0018 |
| Our DFT code | r2scan+rvv10 | 500 | Hf2Mo6F44 | 13.732 | 14 | −96894.33797 | 0.3164 4.4863 | −0.001 | 0.0018 |
| Our DFT code | r2scan+rvv10 | 500 | Hf2Mo6F44 | 13.695 | 14 | −96894.33863 | 0.3462 4.5168 | 0.034 | 0.0013 |
| Our DFT code | r2scan+rvv10 | 500 | Hf2Mo6F44 | 13.719 | 14 | −96894.33870 | 0.3268 4.4972 | 0.008 | 0.0009 |
| Our DFT code | r2scan+rvv10 | 500 | Hf2Mo6F44 | 13.724 | 14 | −96894.33871 | 0.3223 4.4932 | 0.006 | 0.0020 |
| Our DFT code | r2scan+rvv10 | 500 | Hf2Mo6F44 | 13.735 | 14 | −96894.33876 | 0.3127 4.4846 | −0.010 | 0.0010 |
| Our DFT code | r2scan+rvv10 | 500 | Hf2Mo6F44 | 13.728 | 14 | −96894.33874 | 0.3189 4.4899 | −0.002 | 0.0018 |
| Our DFT code | r2scan+rvv10 | 500 | Hf2Mo6F44 | 13.646 | 14 | −96894.42223 | 0.3898 4.5534 | −0.000 | 0.0023 |
